# Phonons of NbS2Cl2 in DFT: TaTi4NbVPS16Cl4

Calculated with VASP (r²SCAN+rVV10) and phonopy.

## The displacements

| Run | Atom | Displacement (Å) | Energy above the undisplaced cell (meV) | Restoring force over displacement (eV/Å²) | Electronic steps |
| --- | --- | --- | --- | --- | --- |
| 1 | S 1 | 0.0129 0.0102 0.0114 | 1.52 | 7.966 | 15 |
| 2 | S 1 | 0.0162 0.0000 −0.0117 | 4.31 | 21.805 | 12 |
| 3 | S 11 | 0.0129 0.0102 0.0114 | 2.18 | 10.422 | 14 |
| 4 | S 11 | 0.0162 0.0000 −0.0117 | 4.29 | 22.164 | 12 |
| 5 | Cl 21 | 0.0162 0.0000 −0.0117 | 1.40 | 6.937 | 15 |
| 6 | Cl 21 | 0.0129 0.0102 0.0114 | 0.64 | 3.351 | 14 |
| 7 | Cl 21 | 0.0129 −0.0102 0.0114 | 1.52 | 7.154 | 14 |
| 8 | Nb 41 | 0.0129 0.0102 0.0114 | 5.11 | 24.808 | 14 |
| 9 | Nb 41 | 0.0162 0.0000 −0.0117 | 3.69 | 18.411 | 14 |
| 10 | S 1 | −0.0129 −0.0102 −0.0114 | 1.60 | 7.574 | 13 |
| 11 | S 1 | −0.0162 0.0000 0.0117 | 4.77 | 23.620 | 12 |
| 12 | S 11 | −0.0129 −0.0102 −0.0114 | 2.11 | 10.979 | 14 |
| 13 | S 11 | −0.0162 0.0000 0.0117 | 4.92 | 23.916 | 12 |
| 14 | Cl 21 | −0.0162 0.0000 0.0117 | 1.45 | 7.327 | 15 |
| 15 | Cl 21 | −0.0129 −0.0102 −0.0114 | 0.70 | 3.340 | 14 |
| 16 | Cl 21 | −0.0129 0.0102 −0.0114 | 1.28 | 6.805 | 15 |
| 17 | Nb 41 | −0.0129 −0.0102 −0.0114 | 4.67 | 24.057 | 13 |
| 18 | Nb 41 | −0.0162 0.0000 0.0117 | 3.69 | 18.410 | 14 |

## The run that the report quotes

```
DAV:   6    -0.594391003863E+03    0.41834E-02   -0.29072E-02  4232   0.476E-01    0.951E-01
DAV:   7    -0.594391971985E+03   -0.96812E-03   -0.90974E-03  3744   0.206E-01    0.746E-01
DAV:   8    -0.594391381135E+03    0.59085E-03   -0.23976E-03  3712   0.118E-01    0.330E-01
DAV:   9    -0.594391416730E+03   -0.35595E-04   -0.91864E-04  4088   0.597E-02    0.255E-01
DAV:  10    -0.594391346530E+03    0.70200E-04   -0.29726E-04  4360   0.478E-02    0.248E-02
DAV:  11    -0.594391347286E+03   -0.75514E-06   -0.62651E-05  3440   0.175E-02    0.114E-02
DAV:  12    -0.594391346879E+03    0.40613E-06   -0.78866E-06  3224   0.721E-03
   1 F= -.59439135E+03 E0= -.59439135E+03  d E =-.132164E-13
```

```
  FREE ENERGIE OF THE ION-ELECTRON SYSTEM (eV)
  ---------------------------------------------------
  free  energy   TOTEN  =      -594.39134688 eV

  energy  without entropy=     -594.39134688  energy(sigma->0) =     -594.39134688
 POSITION                                       TOTAL-FORCE (eV/Angst)
 -----------------------------------------------------------------------------------
     13.87680     -0.00000     10.43639         0.007767      0.000000     -0.002319
     16.23238      0.00000      4.20868         0.002446      0.000000      0.001541
      9.97867     -0.00000      4.20466         0.008866      0.000000     -0.005292
     12.33425      0.00000     -2.02305         0.006211      0.000000     -0.001603
      6.08054     -0.00000     -2.02708         0.006088      0.000000     -0.001535
     10.32502     -0.00000      8.26686        -0.327726      0.000000      0.200434
     12.68061      0.00000      2.03915        -0.006138      0.000000      0.001374
      6.42689     -0.00000      2.03512        -0.006175      0.000000      0.001708
      8.78248     -0.00000     -4.19259        -0.006126      0.000000      0.001477
     16.57874     -0.00000      8.27088        -0.006223      0.000000      0.001660
     11.95766      0.00000      7.13058         0.438630     -0.000000     -0.227573
     14.32945      0.00000      0.89115         0.004997      0.000000     -0.010719
      8.07574     -0.00000      0.88713         0.004593      0.000000     -0.010656
      1.82202     -0.00000      0.88311         0.004571      0.000000     -0.010663
     18.22758      0.00000      7.12288         0.005102      0.000000     -0.010600
     20.83725      0.00000      5.36070        -0.007032      0.000000      0.011730
     14.58354     -0.00000      5.35667        -0.008036      0.000000      0.013575
      8.32982     -0.00000      5.35265        -0.007172      0.000000      0.010609
     10.68541     -0.00000     -0.87506        -0.004908      0.000000      0.010594
      4.43169     -0.00000     -0.87908        -0.005656      0.000000      0.010793
     15.22434      3.24748      4.79972        -0.001313      0.007219     -0.001805
      8.97063      3.24748      4.79570        -0.000549      0.008863     -0.003663
     11.32621      3.24748     -1.43201        -0.000603      0.006271     -0.002272
     12.09749     -2.30610      4.79771         0.000956      0.019459      0.008716
      5.84377     -2.30610      4.79368        -0.001227      0.006463     -0.002237
     11.33306      3.24748      7.67582        -0.000564      0.005901      0.003449
     13.68865      3.24748      1.44811         0.001093      0.006614      0.001948
      7.43493      3.24748      1.44408        -0.002824      0.009537      0.001214
     16.81550     -2.30610      1.45012        -0.000582      0.004413     -0.000314
     10.56179     -2.30610      1.44609         0.001274      0.006867      0.001960
      7.43493     -3.24748      1.44408        -0.002824     -0.009537      0.001214
     16.81550      2.30610      1.45012        -0.000582     -0.004413     -0.000314
     10.56179      2.30610      1.44609         0.001274     -0.006867      0.001960
     11.33306     -3.24748      7.67582        -0.000564     -0.005901      0.003449
     13.68865     -3.24748      1.44811         0.001093     -0.006614      0.001948
     11.32621     -3.24748     -1.43201        -0.000603     -0.006271     -0.002272
     12.09749      2.30610      4.79771         0.000956     -0.019459      0.008716
      5.84377      2.30610      4.79368        -0.001227     -0.006463     -0.002237
     15.22434     -3.24748      4.79972        -0.001313     -0.007219     -0.001805
      8.97063     -3.24748      4.79570        -0.000549     -0.008863     -0.003663
     12.50743     -1.43264      0.00805         0.000024     -0.017017      0.000239
      6.25372     -1.43264      0.00402         0.002517     -0.017647     -0.000427
      7.02499      4.12094      6.23375         0.001427     -0.019147      0.000173
     16.40556     -1.43264      6.23978         0.000137     -0.015093     -0.001100
     10.15185     -1.43264      6.23576        -0.051806     -0.046125      0.001852
     16.40556      1.43264      6.23978         0.000137      0.015093     -0.001100
     10.15184      1.43264      6.23576        -0.051806      0.046125      0.001852
     12.50743      1.43264      0.00805         0.000024      0.017017      0.000239
      6.25371      1.43264      0.00402         0.002517      0.017647     -0.000427
      7.02499     -4.12094      6.23374         0.001427      0.019147      0.000173
 -----------------------------------------------------------------------------------
    total drift:                               -0.000058      0.000005     -0.000030
```

## Frequencies at the wave vectors that the supercell holds, in THz

(0.400, 0.200, 0.400): 1.54 2.49 2.52 2.93 3.47 3.83 3.93 4.47 4.61 5.12 5.71 6.35 6.51 6.58 7.19 7.27 7.34 7.71 7.79 8.33 8.60 9.13 9.39 9.71 10.03 10.10 10.82 11.08 17.63 17.88

(0.200, −0.400, 0.200): 2.03 2.57 2.71 2.93 3.46 3.95 4.07 4.21 4.90 5.17 5.35 6.02 6.63 6.68 6.79 6.97 7.35 7.54 8.18 8.19 9.00 9.27 9.48 9.65 10.12 10.13 10.56 11.05 17.72 17.79
